# Thermoelectric transport: Na5SbO, polymorph S4

The nominal charges in Na5SbO are Na +1, Sb -3 and O -2.

Seebeck coefficient from the bands alone at 300 K, by net doping, for S4 with a gap of 2.08 eV, in μV/K (VASP, r²SCAN without spin–orbit coupling; BoltzTraP2; ± is the largest change with a tenth of the k-points left out)
| State | Carriers | 10¹⁸ per cm³ | 10¹⁹ | 10²⁰ | 10¹⁹, with the rate following the density of states |
| --- | --- | --- | --- | --- | --- |
| S4 | holes | +586 | +390 ± 2 | +212 | +291 |
| S4 | electrons | −269 | −103 ± 2 | −31 | −65 |

No power factor or zT
Neither is given for holes and electrons, since their scattering wasn't calculated.
